# Thermal conductivity of the lattice: Fr3Pd5, polymorph S33

The DFT runs are in VASP (r²SCAN+rVV10).

Fr3Pd5 is treated as an alloy, with no charges.

Thermal conductivity of the lattice of polymorph S33, from three-phonon and isotope scattering in PET-MAD (phono3py, relaxation times, with the terms between branches)
| T (K) | Mean over directions (W/(m K)) | Share from coherence between branches |
| --- | --- | --- |
| 100 | 0.694 | 22% |
| 200 | 0.506 | 31% |
| 300 | 0.396 | 38% |
| 600 | 0.260 | 51% |
| 900 | 0.205 | 58% |

At 300 K, in W/(m K)
| Mean | Error bar | Along a | Along b | Along c | Mean with 30 nm grains |
| --- | --- | --- | --- | --- | --- |
| 0.40 | ±0.03 | 0.553 | 0.177 | 0.523 | 0.383 |

Sources of the error bar of S33, added in quadrature
| Source | Arithmetic | Change (W/(m K)) |
| --- | --- | --- |
| Mesh, carried on to an endless one | (0.396 − 0.395)/(∛(432/180) − 1) | 0.003 |
| Range of the constants | 0.409 − 0.395 | 0.014 |
| The potential against DFT, in the particle part | 0.246 × (0.99²/1.02^3.5 − 1) | −0.021 |
| The potential against DFT, in the coherence | 0.150 × (1/√1.02 − 1) | −0.001 |

Diffusivity κ/C and effusivity √(κC) of S33, from the mean conductivity and the harmonic heat capacity
| T (K) | κ (W/(m K)) | C (MJ/(m³ K)) | Diffusivity (mm²/s) | Effusivity (W √s/(m² K)) |
| --- | --- | --- | --- | --- |
| 100 | 0.694 | 0.927 | 0.749 | 800 |
| 300 | 0.396 | 1.09 | 0.364 | 660 |
| 600 | 0.260 | 1.11 | 0.235 | 540 |

The modes of S33 at 300 K, with medians weighted by the heat carried as particles
| Median frequency (THz) | Speed (km/s) | Lifetime (ps) | Mean free path (nm) |
| --- | --- | --- | --- |
| 4.3 | 1.80 | 0.87 | 1.6 |

Anharmonicity of S33
| T (K) | Width ÷ frequency, capped at 100%, mean by heat capacity | Heat capacity in overdamped modes | Anharmonic share of the rms force |
| --- | --- | --- | --- |
| 100 | 12.1% | 0.5% | 20% |
| 300 | 28.2% | 6.8% | 33% |
| 600 | 42.7% | 23.4% | 43% |

The potential's forces over r²SCAN+rVV10's, in a shaken cell of S33
| Part | Ratio | Rms miss |
| --- | --- | --- |
| Harmonic | 1.02 | 12% |
| Anharmonic | 0.99 | 24% |

Limits and warnings
The bar is the mean's alone, and covers the mesh and the range of the third-order constants, and the potential's difference from DFT. It doesn't cover the harmonic supercell's size, four-phonon scattering, the shift of frequencies with temperature or defects, which may matter more. The values along a, b and c understate the anisotropy: on the same mesh the principal values of S33 at 300 K are 0.117, 0.512 and 0.560 W/(m K).
In S33 the modes' widths at 300 K average 28% of their frequencies, counting none as over 100%, and modes wider than their frequency hold 6.8% of the heat capacity. The theory takes the widths to be small, so the value is far rougher than its bar.
This is the lattice's part alone. If it is a metal, as in the DFT that relaxed it, the electrons carry heat too and scatter the phonons, and both are left out.
For these phonons DFT's structure of S33 was relaxed afresh in PET-MAD, which changed it by 5.3% in volume and up to 0.47 Å in an atom's place. The phonons are those of the result, which can differ from the search's structure too.
With the force constants interpolated between the supercell's own wave vectors, S33 has imaginary modes down to 0.05i THz, which are left out of any sum that meets them. They may be artefacts of that interpolation.
In S33 43% of the rms force at 600 K isn't harmonic, so its values at that temperature and above are rough.
For Fr in S33 45% of the rms force isn't harmonic at 300 K, so that element's motion is rough from there.
The values are for a perfect crystal, and assume that the phase survives at each temperature.

Potential
The potential here is PET-MAD (pet-mad-s v1.6.0), an open one that learned r²SCAN and covers these elements. It has no spin–orbit coupling, and no bar covers that. Fr is given a mass of 223.02, and the heat and damage of radioactive decay are left out.

Wall time and hardware
The test of anharmonicity, the third-order constants and phono3py's three runs, in PET-MAD, for S33 (16 atoms in the cell): 742 s on 60 CPU cores, of which the potential used 32.
Three self-consistent points with forces in r²SCAN+rVV10 (VASP, without symmetry), for S33 (16 atoms in the cell): 35 min on 16 CPU cores.


